# A search for the voltage window for S1: ZnSb12O19

Its self-consistent runs, the preliminary ones and those for corrections included. Energies and band edges depend on the cutoff and k-points, and different programs and functionals share no zero
| Program | Functional | Cutoff (eV) | Cell | Å³/atom | k-points | Energy (eV) | Pressure (GPa) | Largest force (eV/Å) |
| --- | --- | --- | --- | --- | --- | --- | --- | --- |
| VASP | r2scan+rvv10 (spin) | 500 | Sb8O12 | 16.799 | 8 | −300.57748 |  | 0.0782 |
| VASP | r2scan+rvv10 | 600 | Sb8O12 | 16.340 | 6 | −300.61836 | 0.065 | 0.0147 |
| VASP | r2scan+rvv10 | 600 | Sb8O12 | 16.340 | 18 | −300.62716 | 0.037 | 0.0147 |
| VASP | r2scan+rvv10 (spin) | 500 | Zn4Sb8O16 | 15.572 | 6 | −371.18231 |  | 0.1352 |
| VASP | r2scan+rvv10 | 600 | Zn4Sb8O16 | 15.247 | 5 | −371.21574 | −0.005 | 0.0056 |
| VASP | r2scan+rvv10 | 600 | Zn4Sb8O16 | 15.247 | 12 | −371.22190 | 0.154 | 0.0061 |
| VASP | r2scan+rvv10 (spin) | 500 | Sb8O12 | 18.829 | 3 | −300.31482 |  | 0.0093 |
| VASP | r2scan+rvv10 | 600 | Sb8O12 | 17.194 | 3 | −300.48117 | −0.010 | 0.0025 |
| VASP | r2scan+rvv10 | 600 | Sb8O12 | 17.194 | 8 | −300.53148 | −0.084 | 0.0152 |
| VASP | r2scan+rvv10 (spin) | 500 | Li6Sb2O8 | 9.419 | 14 | −154.16514 |  | 0.0472 |
| VASP | r2scan+rvv10 | 600 | Li6Sb2O8 | 9.319 | 10 | −154.19031 | 0.033 | 0.0346 |
| VASP | r2scan+rvv10 | 600 | Li6Sb2O8 | 9.319 | 46 | −154.19253 | 0.032 | 0.0350 |
| VASP | r2scan+rvv10 (spin) | 500 | Li4Sb8O14 | 16.824 | 6 | −342.15044 |  | 0.0910 |
| VASP | r2scan+rvv10 | 600 | Li4Sb8O14 | 15.655 | 5 | −342.37006 | 0.050 | 0.0172 |
| VASP | r2scan+rvv10 | 600 | Li4Sb8O14 | 15.660 | 5 | −342.37088 | −0.008 | 0.0049 |
| VASP | r2scan+rvv10 | 600 | Li4Sb8O14 | 15.660 | 20 | −342.37314 | 0.020 | 0.0052 |
| VASP | r2scan+rvv10 (spin) | 500 | Li8Sb8O16 | 15.728 | 7 | −383.84531 |  | 0.1056 |
| VASP | r2scan+rvv10 | 600 | Li8Sb8O16 | 14.826 | 7 | −383.98988 | 0.025 | 0.0158 |
| VASP | r2scan+rvv10 | 600 | Li8Sb8O16 | 14.826 | 24 | −383.98893 | −0.028 | 0.0119 |
| VASP | r2scan+rvv10 (spin) | 500 | Li4Sb4Zn4O16 | 11.025 | 6 | −295.11685 |  | 0.0671 |
| VASP | r2scan+rvv10 | 600 | Li4Sb4Zn4O16 | 10.941 | 6 | −295.14968 | 0.094 | 0.0134 |
| VASP | r2scan+rvv10 | 600 | Li4Sb4Zn4O16 | 10.941 | 15 | −295.15323 | −0.004 | 0.0133 |
